# The removal of an element for S5: MgAlAt5

Its self-consistent runs, the preliminary ones and those for corrections included. Energies and band edges depend on the cutoff and k-points, and different programs and functionals share no zero
| Program | Functional | Cutoff (eV) | Cell | Å³/atom | k-points | Energy (eV) | Pressure (GPa) | Largest force (eV/Å) |
| --- | --- | --- | --- | --- | --- | --- | --- | --- |
| VASP | r2scan+rvv10 (spin) | 500 | Al4At20 | 47.690 | 6 | −1216.99695 |  | 0.2111 |
| VASP | r2scan+rvv10 (spin) | 600 | Al4At20 | 46.263 | 13 | −1217.28030 | 0.015 | 0.0469 |
| VASP | r2scan+rvv10 (spin) | 600 | Al4At20 | 46.507 | 13 | −1217.29572 | 0.003 | 0.0183 |
| VASP | r2scan+rvv10 (spin) | 500 | Al4At20 | 48.052 | 5 | −1212.78371 |  | 0.3071 |
| VASP | r2scan+rvv10 (spin) | 600 | Al4At20 | 46.203 | 5 | −1216.95203 | −0.155 | 0.3364 |
| VASP | r2scan+rvv10 (spin) | 600 | Al4At20 | 45.204 | 6 | −1217.21114 | 0.013 | 0.1168 |
| VASP | r2scan+rvv10 (spin) | 600 | Al4At20 | 45.370 | 6 | −1217.24096 | −0.001 | 0.0357 |
| VASP | r2scan+rvv10 (spin) | 600 | Al4At20 | 45.285 | 6 | −1217.24219 | −0.032 | 0.0268 |
| VASP | r2scan+rvv10 | 600 | Al4At20 | 45.103 | 7 | −1217.24450 | −0.003 | 0.0166 |
| VASP | r2scan+rvv10 | 500 | Al4At20 | 46.507 | 16 | −1217.27333 |  | 0.0191 |
| VASP | r2scan+rvv10 (spin) | 500 | Al4At20 | 46.507 | 16 | −1217.27351 |  | 0.0188 |
| VASP | r2scan+rvv10 (spin) | 500 | Al4At20 | 46.507 | 16 | −1217.27881 |  | 0.0191 |
| VASP | r2scan+rvv10 | 600 | Al4At20 | 45.086 | 13 | −1217.24237 | 0.003 | 0.0188 |
| VASP | r2scan+rvv10 (spin) | 500 | Al2At8 | 58.104 | 6 | −490.18493 |  | 0.3506 |
| VASP | r2scan+rvv10 | 600 | Al2At8 | 48.184 | 6 | −490.63845 | 0.014 | 0.0679 |
| VASP | r2scan+rvv10 | 600 | Al2At8 | 47.830 | 6 | −490.68509 | −0.092 | 0.1047 |
| VASP | r2scan+rvv10 | 600 | Al2At8 | 47.318 | 6 | −490.72251 | 0.009 | 0.0306 |
| VASP | r2scan+rvv10 | 600 | Al2At8 | 47.318 | 26 | −490.73677 | 0.022 | 0.0370 |
| VASP | r2scan+rvv10 (spin) | 500 | Al2At8 | 54.654 | 7 | −490.25700 |  | 0.5180 |
| VASP | r2scan+rvv10 | 600 | Al2At8 | 47.920 | 6 | −490.64940 | −0.025 | 0.0744 |
| VASP | r2scan+rvv10 | 600 | Al2At8 | 47.664 | 6 | −490.69719 | −0.010 | 0.0377 |
| VASP | r2scan+rvv10 | 600 | Al2At8 | 47.596 | 6 | −490.70686 | 0.020 | 0.0355 |
| VASP | r2scan+rvv10 | 600 | Al2At8 | 47.596 | 26 | −490.72949 | 0.002 | 0.0455 |
| VASP | r2scan+rvv10 | 600 | Al4At20 | 45.086 | 13 | −1217.24235 | 0.013 | 0.0188 |
